# Powder patterns and thermal motion: TiSi3PbSe9, polymorph S59

DFT here is VASP in r²SCAN+rVV10.

The nominal charges in TiSi3PbSe9 are Ti +4, Si +4, Pb +2 and Se -2.

Conventional cell of polymorph S59 at 300 K, from DFT's static cell and the learned potential's expansion by zero-point and thermal motion together
| Space group | a (Å) | b | c | α (°) | β | γ |
| --- | --- | --- | --- | --- | --- | --- |
| P1 | 6.401 | 10.566 | 13.165 | 112.4 | 99.2 | 92.7 |

Its highest X-ray peaks from 2θ = 3.1° to 70°, simulated for a wavelength of 1.5406 Å and lines 0.12° wide, each given by the reflection that adds the most at its top, and how far the learned potential's own cell would shift that
| h k l | d (Å) | 2θ (°) | Peak's height (highest = 100) | Shift in 2θ (°) |
| --- | --- | --- | --- | --- |
| 0 0 1 | 11.941 | 7.40 | 100 | 0.04 |
| 0 0 2 | 5.971 | 14.83 | 53 | 0.09 |
| 1 −3 1 | 3.146 | 28.35 | 22 | 0.35 |
| 1 −3 0 | 3.025 | 29.51 | 29 | 0.36 |
| 2 0 1 | 2.899 | 30.82 | 52 | 0.27 |
| −1 3 1 | 2.757 | 32.45 | 21 | 0.37 |

Mean square displacements in S59 at 300 K, in the learned potential (Å²)
| Si | Ti | Se | Pb |
| --- | --- | --- | --- |
| 0.0174 | 0.0157 | 0.0235 | 0.0257 |

Limits and warnings
Texture, absorption, anomalous scattering and diffuse scattering are left out.
For Pb in S59 44% of the rms force isn't harmonic at 300 K, so that element's motion is rough from there.
No separate long-range electric term is added to the phonons, so the splitting of longitudinal from transverse optical modes is missing at Γ and rough near it.
